# Band alignment by G₀W₀ for ScAlO3: Ce3Sc5Al8O24

Its self-consistent runs, the preliminary ones and those for corrections included. Energies and band edges depend on the program, functional, cutoff and k-points. A gap that is reported also takes in k-points off these meshes. Identical rows are listed once. VASP's pressures are less well converged than its energies. This build of our DFT code has its own zero of energy, so its totals and levels can't be compared with an earlier build's, and its gaps can differ too
| Program | Functional | Cutoff (eV) | Cell | Å³/atom | k-points | Energy (eV) | Band edges on its mesh (eV) | Pressure (GPa) | Largest force (eV/Å) |
| --- | --- | --- | --- | --- | --- | --- | --- | --- | --- |
| Our DFT code | r2scan+rvv10 | 500 | Sc4Al4O12 | 9.206 | 20 | −169.40814 | −5.4160 −0.2113 | 0.401 | 0.0096 |
| Our DFT code | r2scan+rvv10 | 500 | Sc4Al4O12 | 9.206 | 50 | −169.40815 | −5.4160 −0.2113 | 0.401 | 0.0096 |
| Our DFT code | r2scan+rvv10 | 500 | Sc4Al4O12 | 9.206 | 20 | −169.40814 | −5.4160 −0.2113 |  |  |
| Our DFT code | r2scan+rvv10 | 500 | O24Sc8Al8 | 21.848 | 6 | −329.76534 | −6.0710 −2.3002 | −0.857 | 0.0047 |
| Our DFT code | r2scan+rvv10 | 500 | O24Sc8Al8 | 21.848 | 6 | −329.75746 | −6.7783 −3.0070 | −0.855 | 0.0047 |
| Our DFT code | r2scan+rvv10 | 500 | Sc4Al4O12 | 9.206 | 18 | −169.40813 | −5.4160 −0.2229 | 0.401 | 0.0096 |
| Our DFT code | r2scan+rvv10 | 500 | O36Sc12Al12 | 19.302 | 6 | −498.25757 | −5.9613 −1.6591 | −2.554 | 0.0122 |
| Our DFT code | r2scan+rvv10 | 500 | O36Sc12Al12 | 19.302 | 6 | −498.24947 | −6.6050 −2.3025 | −2.553 | 0.0120 |
| Our DFT code | r2scan+rvv10 | 500 | Sc4Al4O12 | 9.206 | 18 | −169.40811 | −5.4160 −0.2229 | 0.401 | 0.0096 |
| Our DFT code | r2scan+rvv10 | 500 | O36Sc12Al12 | 22.011 | 4 | −493.77414 | −5.6794 −1.3903 | 0.087 | 0.0204 |
| Our DFT code | r2scan+rvv10 | 500 | O36Sc12Al12 | 22.011 | 4 | −493.76364 | −5.9193 −1.6285 | 0.088 | 0.0204 |
| Our DFT code | r2scan+rvv10 | 500 | Sc4Al4O12 | 9.206 | 22 | −169.40812 | −5.4160 −0.1990 | 0.401 | 0.0096 |
| Our DFT code | r2scan+rvv10 | 500 | O36Sc12Al12 | 20.312 | 6 | −495.61108 | −6.2696 −1.6271 | 0.275 | 0.0196 |
| Our DFT code | r2scan+rvv10 | 500 | O36Sc12Al12 | 20.312 | 6 | −495.60162 | −7.2593 −2.6050 | 0.277 | 0.0196 |
| Our DFT code | r2scan+rvv10 | 500 | Sc4Al4O12 | 9.206 | 24 | −169.40814 | −5.4160 −0.2229 | 0.402 | 0.0096 |
| Our DFT code | r2scan+rvv10 | 500 | O36Sc12Al12 | 17.634 | 6 | −499.09865 | −5.9420 −2.1586 | −0.736 | 0.4419 |
| Our DFT code | r2scan+rvv10 | 500 | O36Sc12Al12 | 17.634 | 6 | −499.08848 | −6.8009 −3.0170 | −0.734 | 0.4419 |
| Our DFT code | r2scan+rvv10 | 500 | Sc4Al4O12 | 9.206 | 16 | −169.40813 | −5.4160 −0.1968 | 0.401 | 0.0096 |
| VASP | r2scan+rvv10 | 600 | Sc4Al4O12 | 9.206 | 20 | −223.15892 |  | 0.017 | 0.0065 |
